# A search for the whole electrode reaction for F3-1: Ba5MgZnFeAgBr18

Its self-consistent runs, the preliminary ones and those for corrections included. Energies and band edges depend on the cutoff and k-points, and different programs and functionals share no zero
| Program | Functional | Cutoff (eV) | Cell | Å³/atom | k-points | Energy (eV) | Pressure (GPa) | Largest force (eV/Å) |
| --- | --- | --- | --- | --- | --- | --- | --- | --- |
| VASP | r2scan+rvv10 (spin) | 500 | Ag1Br1 | 24.320 | 10 | −32.67743 |  | 0.0000 |
| VASP | r2scan+rvv10 | 600 | Ag1Br1 | 23.739 | 8 | −32.68647 | 0.016 | 0.0000 |
| VASP | r2scan+rvv10 | 600 | Ag1Br1 | 23.739 | 22 | −32.70513 | −0.200 | 0.0000 |
| VASP | r2scan+rvv10 (spin) | 500 | Ba4Br8 | 34.482 | 6 | −244.60674 |  | 0.0300 |
| VASP | r2scan+rvv10 | 600 | Ba4Br8 | 33.643 | 6 | −244.63729 | 0.013 | 0.0059 |
| VASP | r2scan+rvv10 | 600 | Ba4Br8 | 33.643 | 16 | −244.64337 | 0.022 | 0.0074 |
| VASP | r2scan+rvv10 (spin) | 500 | Fe2Br6 | 29.284 | 5 | −114.13127 |  | 0.0897 |
| VASP | r2scan+rvv10 (spin) | 600 | Fe2Br6 | 27.336 | 4 | −114.30787 | 0.033 | 0.0112 |
| VASP | r2scan+rvv10 | 500 | Fe2Br6 | 27.336 | 5 | −110.55120 |  | 1.2291 |
| VASP | r2scan+rvv10 (spin) | 500 | Fe2Br6 | 27.336 | 5 | −114.18031 |  | 0.0159 |
| VASP | r2scan+rvv10 (spin) | 500 | Fe2Br6 | 27.336 | 5 | −114.19034 |  | 0.0582 |
| VASP | r2scan+rvv10 (spin) | 500 | Fe4Br12 | 27.336 | 4 | −228.40756 |  | 0.0180 |
| VASP | r2scan+rvv10 (spin) | 500 | Fe2Br6 | 27.336 | 8 | −114.18069 |  | 0.0163 |
| VASP | r2scan+rvv10 (spin) | 500 | Fe4Br12 | 27.336 | 4 | −228.37767 |  | 0.0575 |
| VASP | r2scan+rvv10 (spin) | 600 | Fe2Br6 | 27.336 | 19 | −114.31915 | −0.231 | 0.0645 |
| VASP | r2scan+rvv10 (spin) | 600 | Fe4Br12 | 27.336 | 10 | −228.66638 | −0.022 | 0.0185 |
| VASP | r2scan+rvv10 (spin) | 500 | Mg1Br2 | 27.920 | 12 | −35.28991 |  | 0.0003 |
| VASP | r2scan+rvv10 | 600 | Mg1Br2 | 26.528 | 9 | −35.29247 | −0.004 | 0.0008 |
| VASP | r2scan+rvv10 | 600 | Mg1Br2 | 26.528 | 38 | −35.30372 | −0.064 | 0.0058 |
| VASP | r2scan+rvv10 (spin) | 500 | Zn16Br32 | 32.265 | 3 | −602.11630 |  | 0.0382 |
| VASP | r2scan+rvv10 | 600 | Zn16Br32 | 28.784 | 3 | −602.57781 | 0.052 | 0.0067 |
| VASP | r2scan+rvv10 | 600 | Zn16Br32 | 28.818 | 3 | −602.57747 | 0.032 | 0.0030 |
| VASP | r2scan+rvv10 | 600 | Zn16Br32 | 28.818 | 5 | −602.65226 | 0.003 | 0.0087 |
| VASP | r2scan+rvv10 (spin) | 500 | Fe2Ag2Br8 | 33.514 | 6 | −179.39764 |  | 0.0682 |
| VASP | r2scan+rvv10 (spin) | 600 | Fe2Ag2Br8 | 31.454 | 4 | −179.61576 | 0.017 | 0.0034 |
| VASP | r2scan+rvv10 | 500 | Fe2Ag2Br8 | 31.454 | 6 | −173.67468 |  | 0.7981 |
| VASP | r2scan+rvv10 (spin) | 500 | Fe2Ag2Br8 | 31.454 | 6 | −179.46802 |  | 0.0121 |
| VASP | r2scan+rvv10 (spin) | 500 | Fe2Ag2Br8 | 31.454 | 6 | −179.49005 |  | 0.0080 |
| VASP | r2scan+rvv10 (spin) | 500 | Fe4Ag4Br16 | 31.454 | 5 | −358.97659 |  | 0.0110 |
| VASP | r2scan+rvv10 (spin) | 500 | Fe2Ag2Br8 | 31.454 | 6 | −179.46428 |  | 0.0121 |
| VASP | r2scan+rvv10 (spin) | 600 | Fe2Ag2Br8 | 31.454 | 12 | −179.66519 | −0.108 | 0.0111 |
| VASP | r2scan+rvv10 (spin) | 500 | Ba4Mg2Br12 | 33.030 | 6 | −315.06217 |  | 0.0301 |
| VASP | r2scan+rvv10 | 600 | Ba4Mg2Br12 | 31.975 | 5 | −315.12002 | 0.023 | 0.0056 |
| VASP | r2scan+rvv10 | 600 | Ba4Mg2Br12 | 31.975 | 14 | −315.12124 | 0.034 | 0.0056 |
| VASP | r2scan+rvv10 (spin) | 500 | Ba4Zn4Br16 | 33.444 | 5 | −395.18723 |  | 0.0724 |
| VASP | r2scan+rvv10 | 600 | Ba4Zn4Br16 | 32.466 | 5 | −395.26262 | 0.011 | 0.0147 |
| VASP | r2scan+rvv10 | 600 | Ba4Zn4Br16 | 32.466 | 12 | −395.26318 | 0.044 | 0.0153 |
| VASP | r2scan+rvv10 (spin) | 500 | Li1Br1 | 20.878 | 10 | −20.60768 |  | 0.0000 |
| VASP | r2scan+rvv10 | 600 | Li1Br1 | 20.242 | 8 | −20.60864 | 0.021 | 0.0000 |
| VASP | r2scan+rvv10 | 600 | Li1Br1 | 20.242 | 29 | −20.61835 | −0.082 | 0.0000 |
| VASP | r2scan+rvv10 (spin) | 500 | Li2Zn2 | 14.240 | 10 | −25.86136 |  | 0.0000 |
| VASP | r2scan+rvv10 | 600 | Li2Zn2 | 14.127 | 10 | −25.86707 | −0.039 | 0.0000 |
| VASP | r2scan+rvv10 (spin) | 500 | Li2Zn2 | 14.127 | 22 | −25.86776 |  | 0.0000 |
| VASP | r2scan+rvv10 | 500 | Li2Zn2 | 14.127 | 22 | −25.86776 |  | 0.0000 |
| VASP | r2scan+rvv10 | 600 | Li2Zn2 | 14.127 | 73 | −25.89588 | −0.266 | 0.0000 |
| VASP | r2scan+rvv10 (spin) | 500 | Li1Mg2Ag1 | 18.097 | 8 | −31.61526 |  | 0.0000 |
| VASP | r2scan+rvv10 (spin) | 600 | Li1Mg2Ag1 | 18.096 | 10 | −31.60410 | 0.001 | 0.0000 |
| VASP | r2scan+rvv10 | 600 | Li1Mg2Ag1 | 18.096 | 72 | −31.61377 | −0.092 | 0.0000 |
| VASP | r2scan+rvv10 (spin) | 500 | Zn1Ag1Li2 | 15.149 | 8 | −35.94102 |  | 0.0000 |
| VASP | r2scan+rvv10 (spin) | 600 | Zn1Ag1Li2 | 14.956 | 10 | −35.99622 | 0.007 | 0.0000 |
| VASP | r2scan+rvv10 | 500 | Zn1Ag1Li2 | 14.956 | 20 | −36.03407 |  | 0.0000 |
| VASP | r2scan+rvv10 (spin) | 500 | Zn1Ag1Li2 | 14.956 | 20 | −36.03407 |  | 0.0000 |
| VASP | r2scan+rvv10 (spin) | 600 | Zn1Ag1Li2 | 14.956 | 72 | −36.05594 | −0.057 | 0.0000 |
| VASP | r2scan+rvv10 (spin) | 600 | Zn1Ag1Li2 | 14.956 | 72 | −36.05594 | −0.062 | 0.0000 |
| VASP | r2scan+rvv10 (spin) | 500 | Ba6Li3Br14 | 32.826 | 3 | −411.06203 |  | 0.1017 |
| VASP | r2scan+rvv10 | 600 | Ba6Li3Br14 | 32.068 | 6 | −411.11316 | −0.034 | 0.0190 |
| VASP | r2scan+rvv10 | 600 | Ba6Li3Br14 | 32.068 | 16 | −411.14445 | −0.049 | 0.0227 |
| VASP | r2scan+rvv10 (spin) | 500 | Fe1 | 11.713 | 29 | −15.17447 |  | 0.0000 |
| VASP | r2scan+rvv10 (spin) | 600 | Fe1 | 11.672 | 72 | −15.23763 | 0.035 | 0.0000 |
| VASP | r2scan+rvv10 | 500 | Fe1 | 11.672 | 120 | −13.95783 |  | 0.0000 |
| VASP | r2scan+rvv10 (spin) | 500 | Fe1 | 11.672 | 120 | −15.17976 |  | 0.0000 |
| VASP | r2scan+rvv10 (spin) | 500 | Fe2 | 11.672 | 85 | −28.87365 |  | 0.0000 |
| VASP | r2scan+rvv10 (spin) | 500 | Fe1 | 11.672 | 145 | −15.17790 |  | 0.0000 |
| VASP | r2scan+rvv10 (spin) | 500 | Fe2 | 11.672 | 333 | −29.64446 |  | 0.0000 |
| VASP | r2scan+rvv10 (spin) | 500 | Fe4 | 11.672 | 45 | −59.38083 |  | 0.0000 |
| VASP | r2scan+rvv10 (spin) | 500 | Fe4 | 11.672 | 115 | −59.67452 |  | 0.4774 |
| VASP | r2scan+rvv10 (spin) | 500 | Fe4 | 11.672 | 187 | −60.10320 |  | 0.4572 |
| VASP | r2scan+rvv10 (spin) | 600 | Fe1 | 11.672 | 286 | −15.24284 | −1.454 | 0.0000 |
